# A search under pressure: K2Na2Ca10Ag3HgCl28

DFT here is VASP in r²SCAN+rVV10.

P1 at 1.5 GPa, as DFT relaxed it:
P1; a 7.712, b 12.353, c 12.841, α 116.6, β 98.7, γ 99.0
K 0.411 0.539 0.763
K 0.911 0.539 0.765
Na 0.933 0.911 0.474
Na 0.218 0.446 0.072
Ca 0.840 0.572 0.451
Ca 0.721 0.465 0.088
Ca 0.569 0.810 0.115
Ca 0.768 0.915 0.803
Ca 0.498 0.215 0.443
Ca 0.340 0.567 0.447
Ca 0.429 0.901 0.474
Ca 0.066 0.809 0.116
Ca 0.270 0.923 0.820
Ca 0.917 0.184 0.151
Ag 0.331 0.212 0.758
Ag 0.420 0.185 0.139
Ag 0.823 0.205 0.753
Hg 0.014 0.232 0.473
Cl 0.588 0.317 0.693
Cl 0.531 0.493 0.265
Cl 0.655 0.767 0.505
Cl 0.234 0.061 0.479
Cl 0.471 0.546 0.996
Cl 0.593 0.484 0.548
Cl 0.725 0.280 0.318
Cl 0.760 0.752 0.938
Cl 0.391 0.005 0.219
Cl 0.953 0.744 0.704
Cl 0.880 0.256 0.979
Cl 0.079 0.019 0.994
Cl 0.333 0.742 0.238
Cl 0.519 0.027 0.721
Cl 0.099 0.330 0.726
Cl 0.012 0.472 0.259
Cl 0.148 0.757 0.490
Cl 0.708 0.061 0.479
Cl 0.972 0.545 0.998
Cl 0.098 0.495 0.551
Cl 0.246 0.283 0.315
Cl 0.259 0.756 0.940
Cl 0.894 0.004 0.223
Cl 0.444 0.746 0.704
Cl 0.410 0.259 0.981
Cl 0.598 0.012 0.993
Cl 0.830 0.739 0.238
Cl 0.028 0.028 0.722
K has 8 Cl at 2.92–3.17 Å; Na has 6 or 7 Cl at 2.68–3.19 Å; Ca has 6 to 8 Cl at 2.65–3.19 Å; Ag has 5 or 6 Cl at 2.57–3.05 Å; Hg has 7 Cl at 2.83–3.10 Å.

VASP's OSZICAR for P1 at 1.5 GPa, and the stress from its OUTCAR, to which the script adds a correction for the finite basis (the Pulay stress):
       N       E                     dE             d eps       ncg     rms          rms(c)
DAV:   1     0.720003723267E+04    0.72000E+04   -0.19189E+05 24912   0.175E+03
DAV:   2     0.756978922153E+03   -0.64431E+04   -0.62382E+04 32648   0.793E+02
DAV:   3    -0.511270406585E+03   -0.12682E+04   -0.12174E+04 39492   0.375E+02
DAV:   4    -0.656052156238E+03   -0.14478E+03   -0.13965E+03 38888   0.146E+02
DAV:   5    -0.670938645581E+03   -0.14886E+02   -0.14507E+02 40288   0.430E+01
DAV:   6    -0.673056801009E+03   -0.21182E+01   -0.20674E+01 39296   0.136E+01    0.403E+01
DAV:   7    -0.520068790689E+03    0.15299E+03   -0.82066E+01 32488   0.375E+01    0.268E+01
DAV:   8    -0.513638611407E+03    0.64302E+01   -0.16786E+01 41952   0.139E+01    0.240E+01
DAV:   9    -0.509679946811E+03    0.39587E+01   -0.16024E+01 37904   0.131E+01    0.162E+01
DAV:  10    -0.510089753713E+03   -0.40981E+00   -0.53978E+00 39344   0.865E+00    0.619E+00
DAV:  11    -0.509951560221E+03    0.13819E+00   -0.12416E+00 40280   0.411E+00    0.283E+00
DAV:  12    -0.509930067526E+03    0.21493E-01   -0.13639E-01 37496   0.171E+00    0.165E+00
DAV:  13    -0.509904978910E+03    0.25089E-01   -0.80205E-02 33776   0.105E+00    0.599E-01
DAV:  14    -0.509896402820E+03    0.85761E-02   -0.16019E-02 39152   0.511E-01    0.410E-01
DAV:  15    -0.509891952307E+03    0.44505E-02   -0.14679E-02 38768   0.541E-01    0.266E-01
DAV:  16    -0.509890620889E+03    0.13314E-02   -0.10786E-02 38720   0.340E-01    0.160E-01
DAV:  17    -0.509890638873E+03   -0.17985E-04   -0.35965E-03 38416   0.214E-01    0.151E-01
DAV:  18    -0.509890462758E+03    0.17612E-03   -0.39337E-04 33832   0.722E-02    0.121E-01
DAV:  19    -0.509890459510E+03    0.32482E-05   -0.24737E-04 33064   0.528E-02    0.492E-02
DAV:  20    -0.509890472076E+03   -0.12566E-04   -0.18290E-04 34040   0.485E-02    0.331E-02
DAV:  21    -0.509890480444E+03   -0.83678E-05   -0.93386E-05 27832   0.278E-02
   1 F= -.50989048E+03 E0= -.50989046E+03  d E =-.387561E-04  mag=     1.0002
  in kB      14.46704    14.33889    14.35798     0.00304    -0.07774     0.00275
  external pressure =       14.39 kB  Pullay stress =        0.00 kB

P3 at 1.5 GPa, as DFT relaxed it:
P1; a 7.713, b 12.378, c 12.791, α 116.2, β 98.6, γ 99.0
K 0.412 0.541 0.766
K 0.910 0.541 0.768
Na 0.932 0.908 0.476
Na 0.812 0.189 0.738
Ca 0.839 0.569 0.451
Ca 0.724 0.469 0.093
Ca 0.571 0.817 0.119
Ca 0.767 0.910 0.809
Ca 0.498 0.216 0.447
Ca 0.337 0.562 0.441
Ca 0.428 0.897 0.474
Ca 0.069 0.815 0.122
Ca 0.271 0.921 0.823
Ca 0.920 0.189 0.153
Ag 0.325 0.203 0.751
Ag 0.424 0.193 0.146
Ag 0.188 0.403 0.999
Hg 0.018 0.237 0.482
Cl 0.588 0.319 0.697
Cl 0.534 0.488 0.266
Cl 0.652 0.763 0.503
Cl 0.234 0.060 0.483
Cl 0.475 0.552 0.002
Cl 0.592 0.484 0.550
Cl 0.729 0.278 0.324
Cl 0.762 0.755 0.940
Cl 0.392 0.010 0.223
Cl 0.954 0.744 0.705
Cl 0.874 0.254 0.974
Cl 0.081 0.023 0.997
Cl 0.335 0.748 0.240
Cl 0.519 0.023 0.722
Cl 0.099 0.335 0.738
Cl 0.006 0.467 0.259
Cl 0.146 0.753 0.487
Cl 0.709 0.062 0.485
Cl 0.974 0.551 0.004
Cl 0.100 0.495 0.554
Cl 0.245 0.283 0.319
Cl 0.260 0.759 0.943
Cl 0.896 0.008 0.226
Cl 0.442 0.744 0.705
Cl 0.416 0.256 0.979
Cl 0.599 0.015 0.997
Cl 0.830 0.742 0.239
Cl 0.025 0.026 0.724
K has 8 Cl at 2.92–3.20 Å; Na has 6 Cl at 2.64–2.82 Å; Ca has 6 to 8 Cl at 2.64–3.13 Å; Ag has 5 or 6 Cl at 2.57–3.01 Å; Hg has 7 Cl at 2.84–3.11 Å.

VASP's OSZICAR for P3 at 1.5 GPa, and the stress from its OUTCAR, to which the script adds a correction for the finite basis (the Pulay stress):
       N       E                     dE             d eps       ncg     rms          rms(c)
DAV:   1     0.720281157868E+04    0.72028E+04   -0.19182E+05 24880   0.174E+03
DAV:   2     0.756385851267E+03   -0.64464E+04   -0.62399E+04 32680   0.792E+02
DAV:   3    -0.512060285658E+03   -0.12684E+04   -0.12181E+04 39492   0.375E+02
DAV:   4    -0.656290078140E+03   -0.14423E+03   -0.13895E+03 38872   0.145E+02
DAV:   5    -0.671115511169E+03   -0.14825E+02   -0.14448E+02 40160   0.428E+01
DAV:   6    -0.673243786247E+03   -0.21283E+01   -0.20785E+01 39296   0.137E+01    0.402E+01
DAV:   7    -0.520128967822E+03    0.15311E+03   -0.81399E+01 32472   0.374E+01    0.267E+01
DAV:   8    -0.513639410042E+03    0.64896E+01   -0.16816E+01 41952   0.139E+01    0.239E+01
DAV:   9    -0.509674713621E+03    0.39647E+01   -0.15995E+01 38120   0.130E+01    0.162E+01
DAV:  10    -0.510094687404E+03   -0.41997E+00   -0.53492E+00 39392   0.840E+00    0.620E+00
DAV:  11    -0.509963103711E+03    0.13158E+00   -0.11823E+00 40696   0.412E+00    0.284E+00
DAV:  12    -0.509944245015E+03    0.18859E-01   -0.14070E-01 37376   0.162E+00    0.161E+00
DAV:  13    -0.509923329415E+03    0.20916E-01   -0.71225E-02 34088   0.949E-01    0.623E-01
DAV:  14    -0.509915517590E+03    0.78118E-02   -0.15385E-02 38384   0.481E-01    0.396E-01
DAV:  15    -0.509911955555E+03    0.35620E-02   -0.12866E-02 38088   0.500E-01    0.255E-01
DAV:  16    -0.509911034844E+03    0.92071E-03   -0.99652E-03 38832   0.312E-01    0.160E-01
DAV:  17    -0.509911011152E+03    0.23691E-04   -0.29272E-03 38432   0.206E-01    0.141E-01
DAV:  18    -0.509910863783E+03    0.14737E-03   -0.35489E-04 33664   0.656E-02    0.114E-01
DAV:  19    -0.509910873222E+03   -0.94389E-05   -0.23702E-04 32008   0.494E-02    0.424E-02
DAV:  20    -0.509910883557E+03   -0.10335E-04   -0.12678E-04 31032   0.453E-02
   1 F= -.50991088E+03 E0= -.50991086E+03  d E =-.443868E-04  mag=     0.9995
  in kB      14.15059    14.15241    14.17091     0.00436    -0.06326     0.02120
  external pressure =       14.16 kB  Pullay stress =        0.00 kB

P5 at 1.5 GPa, as DFT relaxed it:
P1; a 7.780, b 12.380, c 12.568, α 61.0, β 81.2, γ 81.1
K 0.575 0.230 0.198
K 0.662 0.189 0.878
Na 0.656 0.901 0.198
Na 0.077 0.219 0.200
Ca 0.408 0.557 0.549
Ca 0.326 0.909 0.521
Ca 0.503 0.825 0.897
Ca 0.235 0.226 0.543
Ca 0.899 0.575 0.548
Ca 0.837 0.512 0.884
Ca 0.000 0.844 0.882
Ca 0.159 0.883 0.212
Ca 0.169 0.187 0.875
Ca 0.982 0.538 0.235
Ag 0.335 0.511 0.877
Ag 0.817 0.920 0.519
Ag 0.744 0.216 0.549
Hg 0.503 0.518 0.245
Cl 0.245 0.336 0.289
Cl 0.638 0.479 0.740
Cl 0.607 0.756 0.510
Cl 0.523 0.085 0.499
Cl 0.543 0.535 0.011
Cl 0.182 0.484 0.445
Cl 0.961 0.271 0.685
Cl 0.219 0.728 0.074
Cl 0.247 0.016 0.774
Cl 0.912 0.724 0.300
Cl 0.336 0.271 0.997
Cl 0.953 0.992 0.012
Cl 0.298 0.758 0.766
Cl 0.345 0.018 0.277
Cl 0.808 0.331 0.294
Cl 0.119 0.482 0.736
Cl 0.129 0.756 0.500
Cl 0.045 0.067 0.521
Cl 0.046 0.530 0.018
Cl 0.716 0.470 0.460
Cl 0.424 0.286 0.674
Cl 0.745 0.734 0.065
Cl 0.724 0.012 0.774
Cl 0.438 0.717 0.301
Cl 0.888 0.268 0.002
Cl 0.412 0.985 0.017
Cl 0.807 0.760 0.755
Cl 0.875 0.015 0.282
K has 8 Cl at 2.99–3.34 Å; Na has 6 or 7 Cl at 2.67–3.17 Å; Ca has 6 to 8 Cl at 2.62–3.18 Å; Ag has 6 or 7 Cl at 2.60–2.97 Å; Hg has 8 Cl at 2.82–3.25 Å.

VASP's OSZICAR for P5 at 1.5 GPa, and the stress from its OUTCAR, to which the script adds a correction for the finite basis (the Pulay stress):
       N       E                     dE             d eps       ncg     rms          rms(c)
DAV:   1     0.720946016798E+04    0.72095E+04   -0.19191E+05 24920   0.175E+03
DAV:   2     0.764188034568E+03   -0.64453E+04   -0.62397E+04 32608   0.793E+02
DAV:   3    -0.509320884124E+03   -0.12735E+04   -0.12207E+04 39532   0.376E+02
DAV:   4    -0.655066980034E+03   -0.14575E+03   -0.14103E+03 38536   0.145E+02
DAV:   5    -0.669771767157E+03   -0.14705E+02   -0.14398E+02 40256   0.436E+01
DAV:   6    -0.671674107093E+03   -0.19023E+01   -0.18648E+01 38968   0.136E+01    0.405E+01
DAV:   7    -0.519185266550E+03    0.15249E+03   -0.81975E+01 32792   0.373E+01    0.269E+01
DAV:   8    -0.513130287820E+03    0.60550E+01   -0.15585E+01 41952   0.139E+01    0.242E+01
DAV:   9    -0.509430582318E+03    0.36997E+01   -0.15667E+01 37896   0.132E+01    0.164E+01
DAV:  10    -0.509965345754E+03   -0.53476E+00   -0.47841E+00 38576   0.830E+00    0.618E+00
DAV:  11    -0.509821817009E+03    0.14353E+00   -0.91191E-01 40560   0.466E+00    0.274E+00
DAV:  12    -0.509838802661E+03   -0.16986E-01   -0.19354E-01 38440   0.162E+00    0.139E+00
DAV:  13    -0.509837182957E+03    0.16197E-02   -0.38195E-02 38096   0.100E+00    0.684E-01
DAV:  14    -0.509834242399E+03    0.29406E-02   -0.10269E-02 36592   0.392E-01    0.317E-01
DAV:  15    -0.509833510017E+03    0.73238E-03   -0.51206E-03 39072   0.424E-01    0.195E-01
DAV:  16    -0.509832697541E+03    0.81248E-03   -0.40596E-03 37984   0.201E-01    0.130E-01
DAV:  17    -0.509832581582E+03    0.11596E-03   -0.17379E-03 39128   0.182E-01    0.896E-02
DAV:  18    -0.509832450860E+03    0.13072E-03   -0.21036E-04 34400   0.647E-02    0.617E-02
DAV:  19    -0.509832428773E+03    0.22087E-04   -0.15965E-04 32240   0.503E-02    0.280E-02
DAV:  20    -0.509832424439E+03    0.43343E-05   -0.54665E-05 24264   0.362E-02
   1 F= -.50983242E+03 E0= -.50983239E+03  d E =-.703808E-04  mag=     0.9996
  in kB      14.06009    14.20210    14.23378    -0.00019    -0.07082     0.00987
  external pressure =       14.17 kB  Pullay stress =        0.00 kB

HgCl at 1.5 GPa, as DFT relaxed it:
Cmcm; a 10.871, b 6.199, c 5.930, α 90.0, β 90.0, γ 90.0
Hg 8g 0.617 0.310 0.750
Cl 8g 0.658 0.181 0.250
Hg has 1 Cl at 2.45 Å.

VASP's OSZICAR for HgCl at 1.5 GPa, and the stress from its OUTCAR, to which the script adds a correction for the finite basis (the Pulay stress):
       N       E                     dE             d eps       ncg     rms          rms(c)
DAV:   1    -0.223501516506E+03   -0.22350E+03   -0.17465E+00  3532   0.127E+01    0.225E+00
DAV:   2    -0.223494752882E+03    0.67636E-02   -0.11592E-01  4480   0.334E+00    0.136E+00
DAV:   3    -0.223495541447E+03   -0.78857E-03   -0.14593E-02  4616   0.971E-01    0.583E-01
DAV:   4    -0.223495778219E+03   -0.23677E-03   -0.16826E-03  4240   0.515E-01    0.260E-01
DAV:   5    -0.223495797384E+03   -0.19165E-04   -0.36927E-04  4080   0.140E-01    0.417E-02
DAV:   6    -0.223495796191E+03    0.11925E-05   -0.37607E-05  4192   0.725E-02    0.191E-02
DAV:   7    -0.223495797482E+03   -0.12910E-05   -0.60448E-06  2456   0.168E-02
   1 F= -.22349580E+03 E0= -.22349580E+03  d E =-.428962E-17
  in kB      13.85506    13.58678    13.92966     0.00000     0.00000     0.00000
  external pressure =       13.79 kB  Pullay stress =        0.00 kB

AgCl at 1.5 GPa, as DFT relaxed it:
Fm-3m; a 5.457, b 5.457, c 5.457, α 90.0, β 90.0, γ 90.0
Ag 4b 0.500 0.000 0.000
Cl 4a 0.000 0.000 0.000
Ag has 6 Cl at 2.73 Å.

VASP's OSZICAR for AgCl at 1.5 GPa, and the stress from its OUTCAR, to which the script adds a correction for the finite basis (the Pulay stress):
       N       E                     dE             d eps       ncg     rms          rms(c)
DAV:   1    -0.258349371827E+02   -0.25835E+02   -0.69942E-01  1664   0.734E+00    0.979E-01
DAV:   2    -0.258275639118E+02    0.73733E-02   -0.33456E-02  1952   0.234E+00    0.645E-01
DAV:   3    -0.258264307029E+02    0.11332E-02   -0.30009E-03  1968   0.547E-01    0.261E-01
DAV:   4    -0.258262540123E+02    0.17669E-03   -0.85253E-04  1808   0.437E-01    0.336E-02
DAV:   5    -0.258262438318E+02    0.10181E-04   -0.88316E-05  1968   0.150E-01    0.169E-02
DAV:   6    -0.258262474019E+02   -0.35701E-05   -0.75140E-06  2096   0.224E-02    0.806E-03
DAV:   7    -0.258262490821E+02   -0.16802E-05   -0.90535E-07  1760   0.606E-03    0.103E-03
DAV:   8    -0.258262490631E+02    0.18920E-07   -0.93568E-08  1184   0.343E-03
   1 F= -.25826249E+02 E0= -.25826249E+02  d E =-.116576E-30
  in kB      10.07997    10.07997    10.07997     0.00000     0.00000    -0.00000
  external pressure =       10.08 kB  Pullay stress =        0.00 kB

CaCl2 at 1.5 GPa, as DFT relaxed it:
Pbca; a 6.538, b 12.658, c 6.832, α 90.0, β 90.0, γ 90.0
Ca 8c 0.774 0.889 0.953
Cl 8c 0.504 0.034 0.767
Cl 8c 0.665 0.701 0.107
Ca has 7 Cl at 2.69–2.84 Å.

VASP's OSZICAR for CaCl2 at 1.5 GPa, and the stress from its OUTCAR, to which the script adds a correction for the finite basis (the Pulay stress):
       N       E                     dE             d eps       ncg     rms          rms(c)
DAV:   1    -0.252484700969E+03   -0.25248E+03   -0.77742E+00  6808   0.132E+01    0.466E+00
DAV:   2    -0.252321440439E+03    0.16326E+00   -0.55995E-01  7392   0.467E+00    0.179E+00
DAV:   3    -0.252277456888E+03    0.43984E-01   -0.14909E-01  7520   0.134E+00    0.168E+00
DAV:   4    -0.252274696975E+03    0.27599E-02   -0.13409E-02  8352   0.491E-01    0.475E-01
DAV:   5    -0.252273703773E+03    0.99320E-03   -0.93928E-03  7904   0.337E-01    0.844E-02
DAV:   6    -0.252273733476E+03   -0.29703E-04   -0.49917E-04  7400   0.151E-01    0.769E-02
DAV:   7    -0.252273744992E+03   -0.11516E-04   -0.53679E-05  5896   0.346E-02    0.263E-02
DAV:   8    -0.252273738900E+03    0.60918E-05   -0.75733E-06  4032   0.214E-02
   1 F= -.25227374E+03 E0= -.25227374E+03  d E =-.288508E-28
  in kB      13.41789    14.20314    14.42961     0.00000     0.00000    -0.00000
  external pressure =       14.02 kB  Pullay stress =        0.00 kB

KCa2Cl5 at 1.5 GPa, as DFT relaxed it:
P21/c; a 8.387, b 7.493, c 11.858, α 90.0, β 90.3, γ 90.0
K 4e 0.508 0.945 0.333
Ca 4e 0.001 0.973 0.322
Ca 4e 0.250 0.569 0.507
Cl 4e 0.960 0.838 0.098
Cl 4e 0.214 0.957 0.502
Cl 4e 0.538 0.822 0.080
Cl 4e 0.229 0.687 0.283
Cl 4e 0.781 0.662 0.314
K has 9 Cl at 3.03–3.56 Å; Ca has 7 or 8 Cl at 2.69–2.97 Å.

VASP's OSZICAR for KCa2Cl5 at 1.5 GPa, and the stress from its OUTCAR, to which the script adds a correction for the finite basis (the Pulay stress):
       N       E                     dE             d eps       ncg     rms          rms(c)
DAV:   1    -0.326783464430E+03   -0.32678E+03   -0.64160E+00  3240   0.102E+01    0.354E+00
DAV:   2    -0.326805942690E+03   -0.22478E-01   -0.55498E-01  4712   0.383E+00    0.268E+00
DAV:   3    -0.326798649183E+03    0.72935E-02   -0.33203E-02  4792   0.915E-01    0.186E+00
DAV:   4    -0.326797516390E+03    0.11328E-02   -0.12128E-02  4744   0.384E-01    0.533E-01
DAV:   5    -0.326797743192E+03   -0.22680E-03   -0.15072E-03  4568   0.162E-01    0.217E-01
DAV:   6    -0.326797771095E+03   -0.27904E-04   -0.10391E-04  3728   0.483E-02    0.668E-02
DAV:   7    -0.326797770982E+03    0.11365E-06   -0.36355E-05  2768   0.314E-02
   1 F= -.32679777E+03 E0= -.32679777E+03  d E =-.387784E-31
  in kB      14.69952    14.65048    14.38256     0.00000     0.00000     0.00080
  external pressure =       14.58 kB  Pullay stress =        0.00 kB

NaCl at 1.5 GPa, as DFT relaxed it:
Fm-3m; a 5.467, b 5.467, c 5.467, α 90.0, β 90.0, γ 90.0
Na 4b 0.500 0.000 0.000
Cl 4a 0.000 0.000 0.000
Na has 6 Cl at 2.73 Å.

VASP's OSZICAR for NaCl at 1.5 GPa, and the stress from its OUTCAR, to which the script adds a correction for the finite basis (the Pulay stress):
       N       E                     dE             d eps       ncg     rms          rms(c)
DAV:   1    -0.133066271901E+02   -0.13307E+02   -0.29246E-01  1632   0.259E+00    0.762E-01
DAV:   2    -0.133053593600E+02    0.12678E-02   -0.85921E-03  1520   0.592E-01    0.483E-01
DAV:   3    -0.133048718550E+02    0.48750E-03   -0.21488E-03  1600   0.373E-01    0.485E-02
DAV:   4    -0.133047311093E+02    0.14075E-03   -0.21330E-04  1680   0.110E-01    0.280E-02
DAV:   5    -0.133046709879E+02    0.60121E-04   -0.62872E-06  1712   0.151E-02    0.403E-03
DAV:   6    -0.133046441802E+02    0.26808E-04   -0.11374E-06  1680   0.465E-03    0.204E-03
DAV:   7    -0.133046427459E+02    0.14343E-05   -0.34619E-08  1152   0.131E-03    0.160E-03
DAV:   8    -0.133046453566E+02   -0.26108E-05   -0.17037E-08   896   0.410E-04    0.137E-04
DAV:   9    -0.133046454813E+02   -0.12470E-06   -0.10705E-09   768   0.211E-04
   1 F= -.13304645E+02 E0= -.13304645E+02  d E =-.738043E-33
  in kB      15.14503    15.14503    15.14503     0.00000    -0.00000     0.00000
  external pressure =       15.15 kB  Pullay stress =        0.00 kB
